# The study of a defect for F1-1: Mg2SbP3O12

Its self-consistent runs, the preliminary ones and those for corrections included. Energies and band edges depend on the cutoff and k-points, and different programs and functionals share no zero. A gap that is reported also takes in k-points off these meshes
| Program | Functional | Cutoff (eV) | Cell | Å³/atom | k-points | Energy (eV) | Band edges on its mesh (eV) | Pressure (GPa) | Largest force (eV/Å) |
| --- | --- | --- | --- | --- | --- | --- | --- | --- | --- |
| Our DFT code | r2scan+rvv10 | 500 | Mg4Sb2P6O24 | 10.974 | 14 | −38914.01121 | 5.6115 8.7457 | 0.381 | 0.0859 |
| Our DFT code | r2scan+rvv10 | 500 | Mg4Sb2P6O24 | 11.007 | 14 | −38914.01433 | 5.5717 8.7302 | 0.002 | 0.0079 |
| Our DFT code | r2scan+rvv10 | 500 | Mg4Sb2P6O24 | 11.007 | 61 | −38914.01441 | 5.5745 8.7301 | 0.002 | 0.0078 |
| Our DFT code | r2scan (the frozen core as stored) | 500 | Mg4Sb2P6O24 | 11.007 | 14 | −38929.07176 | 5.5774 8.7493 | 0.895 | 0.0992 |
| Our DFT code | r2scan (the frozen core as stored) | 500 | Mg4Sb2P6O24 | 11.007 | 61 | −38929.07184 | 5.5807 8.7493 | 0.895 | 0.0992 |
| Our DFT code | r2scan (the frozen core as stored) | 500 | Mg4Sb2P6O24 | 11.007 | 61 | −38929.07184 | 5.5807 8.7493 |  |  |
| Our DFT code | hse06 (the frozen core as stored) | 500 | Mg4Sb2P6O24 | 11.007 | 14 | −38845.29284 | 4.7057 9.0309 |  |  |
| Our DFT code | r2scan (the frozen core as stored) | 500 | Mg4Sb2P6O24 | 11.007 | 31 | −38929.07180 | 5.5807 8.7493 | 0.895 | 0.0992 |
| VASP | r2scan | 420 | Mg4Sb2P6O24 | 11.007 | 31 | −353.47626 |  | −3.066 | 0.2289 |
| VASP | r2scan+rvv10 | 420 | Mg4Sb2P6O24 | 11.007 | 31 | −347.81626 |  | −3.993 | 0.1560 |
| Our DFT code | r2scan | 500 | Mg4Sb2P6O24 | 11.007 | 14 | −38929.10563 | 5.5808 8.7545 | 1.010 | 0.0694 |
| Our DFT code | r2scan | 500 | Mg4Sb2P6O24 | 11.007 | 61 | −38929.10571 | 5.5840 8.7545 | 1.011 | 0.0694 |
| Our DFT code | r2scan | 500 | Mg4Sb2P6O24 | 11.007 | 14 | −38929.10563 | 5.5808 8.7545 |  |  |
| VASP | r2scan+rvv10 | 420 | Li1 | 21.007 | 104 | −2.31585 |  | 0.018 | 0.0000 |
| VASP | r2scan+rvv10 | 420 | Mg2 | 22.578 | 105 | −8.04282 |  | −0.419 | 0.0000 |
| VASP | r2scan+rvv10 | 420 | P4 | 20.719 | 50 | −35.57264 |  | −1.224 | 0.0404 |
| VASP | r2scan+rvv10 | 420 | Sb2 | 31.584 | 111 | −51.07742 |  | −0.519 | 0.0882 |
| Our DFT code | r2scan+rvv10 (spin) | 500 | Mg8P8O28 | 10.971 | 11 | −37438.86223 | 4.6121 10.6233 | −2.068 | 0.1440 |
| Our DFT code | r2scan+rvv10 | 500 | Mg8P8O28 | 10.777 | 8 | −37438.93569 | 4.8499 10.9337 | 0.000 | 0.0204 |
| Our DFT code | r2scan+rvv10 | 500 | Mg8P8O28 | 10.777 | 32 | −37438.93560 | 4.8452 10.9337 | 0.001 | 0.0204 |
| Our DFT code | r2scan+rvv10 (spin) | 500 | Sb2P2O10 | 12.502 | 22 | −20195.85095 | 4.4468 8.0432 | −2.029 | 0.1122 |
| Our DFT code | r2scan+rvv10 | 500 | Sb2P2O10 | 12.297 | 14 | −20195.86997 | 4.6598 8.4339 | 0.037 | 0.0128 |
| Our DFT code | r2scan+rvv10 | 500 | Sb2P2O10 | 12.297 | 72 | −20195.87004 | 4.6598 8.4339 | 0.038 | 0.0127 |
| Our DFT code | r2scan+rvv10 (spin) | 500 | Mg2Sb4O12 | 11.262 | 12 | −36664.67197 | 8.4835 10.5209 | −2.344 | 0.0793 |
| Our DFT code | r2scan+rvv10 | 500 | Mg2Sb4O12 | 11.134 | 9 | −36664.68933 | 8.6527 10.8145 | −0.035 | 0.0219 |
| Our DFT code | r2scan+rvv10 | 500 | Mg2Sb4O12 | 11.134 | 30 | −36664.69007 | 8.6526 10.8145 | −0.030 | 0.0219 |
| Our DFT code | r2scan+rvv10 (spin) | 500 | Sb2P2O8 | 13.894 | 24 | −19061.54606 | 5.0745 9.8030 | −1.233 | 0.1585 |
| Our DFT code | r2scan+rvv10 | 500 | Sb2P2O8 | 13.456 | 15 | −19061.56835 | 5.4622 10.2804 | 0.098 | 0.0330 |
| Our DFT code | r2scan+rvv10 | 500 | Sb2P2O8 | 13.457 | 15 | −19061.56893 | 5.4452 10.2807 | −0.012 | 0.0047 |
| Our DFT code | r2scan+rvv10 | 500 | Sb2P2O8 | 13.457 | 78 | −19061.56889 | 5.5717 10.2382 | −0.012 | 0.0047 |
